# HSE06 in a strained film for S9: AlAsXeO5

Its self-consistent runs, the preliminary ones and those for corrections included. Energies and band edges depend on the cutoff and k-points, and different programs and functionals share no zero. A gap that is reported also takes in k-points off these meshes
| Program | Functional | Cutoff (eV) | Cell | Å³/atom | k-points | Energy (eV) | Band edges on its mesh (eV) | Pressure (GPa) | Largest force (eV/Å) |
| --- | --- | --- | --- | --- | --- | --- | --- | --- | --- |
| Our DFT code | r2scan+rvv10 (spin) | 500 | Al8As8Xe8O40 | 20.816 | 12 | −109248.86688 | 0.2970 2.6637 | 0.003 | 0.0018 |
| Our DFT code | r2scan+rvv10 (spin) | 500 | Al8As8Xe8O40 | 21.025 | 12 | −109248.82092 | 0.1861 2.6401 | −0.578 | 0.0005 |
| Our DFT code | r2scan+rvv10 (spin) | 500 | Al8As8Xe8O40 | 21.025 | 12 | −109248.86331 | 0.1891 2.5792 | −0.044 | 0.0004 |
| Our DFT code | r2scan+rvv10 (spin) | 500 | Al8As8Xe8O40 | 21.025 | 12 | −109248.82138 | 0.1865 2.6380 | −0.578 | 0.0008 |
| Our DFT code | r2scan+rvv10 (spin) | 500 | Al8As8Xe8O40 | 20.816 | 12 | −109248.86307 | 0.3122 2.6641 | 0.002 | 0.0011 |
| Our DFT code | r2scan+rvv10 (spin) | 500 | Al8As8Xe8O40 | 20.732 | 12 | −109248.83099 | 0.3451 2.6335 | 0.561 | 0.0014 |
| Our DFT code | r2scan+rvv10 (spin) | 500 | Al8As8Xe8O40 | 20.900 | 12 | −109248.83334 | 0.2506 2.6924 | −0.553 | 0.0007 |
| Our DFT code | hse06 (spin) | 500 | Al8As8Xe8O40 | 20.816 | 4 | −109072.47996 | −0.1570 3.3959 |  |  |
| Our DFT code | r2scan+rvv10 (spin) | 500 | Al8As8Xe8O40 | 20.732 | 12 | −109248.83099 | 0.3451 2.6335 |  |  |
| Our DFT code | r2scan+rvv10 (spin) | 500 | Al8As8Xe8O40 | 20.816 | 12 | −109248.86688 | 0.2970 2.6637 |  |  |
| Our DFT code | r2scan+rvv10 (spin) | 500 | Al8As8Xe8O40 | 20.900 | 12 | −109248.83334 | 0.2506 2.6924 |  |  |
| Our DFT code | hse06 (spin) | 500 | Al8As8Xe8O40 | 20.732 | 4 | −109072.40110 | −0.1122 3.3733 |  |  |
| Our DFT code | hse06 (spin) | 500 | Al8As8Xe8O40 | 20.816 | 4 | −109072.48535 | −0.1615 3.4062 |  |  |
| Our DFT code | hse06 (spin) | 500 | Al8As8Xe8O40 | 20.900 | 4 | −109072.49851 | −0.2084 3.4373 |  |  |
